# More states and competing phases in DFT: Zr2Si3Se9O

DFT here is VASP in r²SCAN+rVV10.

Zr2Si3Se9, as DFT relaxed it:
Cm; a 12.729, b 3.579, c 15.470, α 90.0, β 97.9, γ 90.0
Zr 2a 0.051 0.500 0.586
Zr 2a 0.405 0.500 0.206
Si 2a 0.441 0.000 0.420
Si 2a 0.462 0.500 0.744
Si 2a 0.276 0.000 0.037
Se 2a 0.133 0.000 0.719
Se 2a 0.417 0.000 0.827
Se 2a 0.232 0.000 0.174
Se 2a 0.032 0.500 0.297
Se 2a 0.322 0.500 0.366
Se 2a 0.123 0.000 0.485
Se 2a 0.382 0.500 0.604
Se 2a 0.214 0.500 0.950
Se 2a 0.456 0.000 0.078
Zr has 6 or 7 Se at 2.63–2.84 Å; Si has 3 or 4 Se at 2.27–2.42 Å.

The relaxation of Zr2Si3Se9 on the coarser k-mesh, printed by the script:
step   energy/eV  volume/Å³  force/(eV/Å)  pressure/GPa  cycles
   1  -214.63739    339.538        0.2109         1.495       9
   2  -214.65416    346.362        0.2095         1.027      12
   3  -214.67684    349.152        0.0535        -0.042      11
   4  -214.67913    349.168        0.0242         0.001      12
   5  -214.67928    349.023        0.0044         0.026      14

VASP's OSZICAR for Zr2Si3Se9, on the final 7×4×2 k-mesh:
       N       E                     dE             d eps       ncg     rms          rms(c)
DAV:   1    -0.214788655344E+03   -0.21479E+03   -0.39682E+00  4336   0.857E+00    0.275E+00
DAV:   2    -0.214728585392E+03    0.60070E-01   -0.18270E-01  5472   0.247E+00    0.184E+00
DAV:   3    -0.214719625008E+03    0.89604E-02   -0.11253E-01  4808   0.139E+00    0.538E-01
DAV:   4    -0.214720804457E+03   -0.11794E-02   -0.19845E-02  4944   0.524E-01    0.181E-01
DAV:   5    -0.214720181981E+03    0.62248E-03   -0.26314E-03  4840   0.246E-01    0.814E-02
DAV:   6    -0.214720220322E+03   -0.38341E-04   -0.88046E-04  4808   0.999E-02    0.259E-02
DAV:   7    -0.214720214112E+03    0.62100E-05   -0.56983E-05  5576   0.374E-02    0.116E-02
DAV:   8    -0.214720214190E+03   -0.77857E-07   -0.11622E-05  4016   0.137E-02
   1 F= -.21472021E+03 E0= -.21472014E+03  d E =-.149824E-03

ZrSi2Se5O, as DFT relaxed it:
P1; a 3.570, b 15.961, c 16.809, α 108.9, β 90.1, γ 90.0
Zr 0.637 0.196 0.833
Zr 0.142 0.027 0.917
Zr 0.638 0.698 0.824
Zr 0.135 0.532 0.912
Si 0.143 0.110 0.261
Si 0.142 0.906 0.218
Si 0.143 0.996 0.411
Si 0.138 0.267 0.686
Si 0.639 0.638 0.362
Si 0.638 0.449 0.233
Si 0.639 0.437 0.413
Si 0.137 0.773 0.679
Se 0.637 0.504 0.009
Se 0.142 0.134 0.402
Se 0.139 0.730 0.369
Se 0.641 0.822 0.153
Se 0.638 0.018 0.795
Se 0.643 0.976 0.490
Se 0.136 0.334 0.830
Se 0.143 0.201 0.954
Se 0.145 0.130 0.697
Se 0.638 0.300 0.615
Se 0.640 0.987 0.009
Se 0.638 0.586 0.474
Se 0.643 0.180 0.223
Se 0.137 0.397 0.147
Se 0.637 0.519 0.788
Se 0.139 0.374 0.459
Se 0.139 0.835 0.823
Se 0.136 0.706 0.946
Se 0.134 0.634 0.687
Se 0.637 0.812 0.611
O 0.142 0.004 0.209
O 0.143 0.921 0.319
O 0.639 0.556 0.274
O 0.638 0.410 0.312
Zr has 6 or 7 Se at 2.55–3.02 Å; Si has 4 Se/O at 1.62–2.31 Å.

The relaxation of ZrSi2Se5O on the coarser k-mesh, printed by the script:
step   energy/eV  volume/Å³  force/(eV/Å)  pressure/GPa  cycles
   1  -515.56488    887.761        0.1907         1.338      14
   2  -515.59532    905.614        0.1926         0.919      13
   3  -515.65937     908.99        0.0491        -0.028      12
   4  -515.66238    908.266        0.0387         0.004      14
   5   -516.0768    908.266        0.1006        -0.114      10
   6  -516.05974    890.197        0.1005         0.283      12
   7  -516.08793    906.185        0.0268         0.029      11
   8  -516.08887    906.415        0.0149         0.017      14

VASP's OSZICAR for ZrSi2Se5O, on the final 7×2×2 k-mesh:
       N       E                     dE             d eps       ncg     rms          rms(c)
DAV:   1    -0.516820025381E+03   -0.51682E+03   -0.93519E+00  6240   0.110E+01    0.535E+00
DAV:   2    -0.516099757669E+03    0.72027E+00   -0.12562E+00  6240   0.451E+00    0.348E+00
DAV:   3    -0.516084868341E+03    0.14889E-01   -0.39218E-01  6280   0.199E+00    0.187E+00
DAV:   4    -0.516092009734E+03   -0.71414E-02   -0.15241E-01  6600   0.106E+00    0.506E-01
DAV:   5    -0.516089292909E+03    0.27168E-02   -0.24170E-02  6528   0.512E-01    0.197E-01
DAV:   6    -0.516088813473E+03    0.47944E-03   -0.42936E-03  6848   0.223E-01    0.945E-02
DAV:   7    -0.516088822272E+03   -0.87995E-05   -0.15915E-03  6712   0.113E-01    0.344E-02
DAV:   8    -0.516088830070E+03   -0.77974E-05   -0.24082E-04  6536   0.558E-02    0.183E-02
DAV:   9    -0.516088837883E+03   -0.78134E-05   -0.49012E-05  5928   0.236E-02
   1 F= -.51608884E+03 E0= -.51608871E+03  d E =-.263097E-03

ZrSiSe4, as DFT relaxed it:
P-1; a 6.605, b 6.833, c 7.019, α 83.3, β 89.5, γ 79.0
Zr 2i 0.701 0.693 0.568
Si 2i 0.819 0.272 0.318
Se 2i 0.563 0.546 0.242
Se 2i 0.076 0.711 0.377
Se 2i 0.619 0.039 0.293
Se 2i 0.900 0.765 0.866
Zr has 7 Se at 2.62–2.85 Å; Si has 4 Se at 2.24–2.29 Å.

The relaxation of ZrSiSe4 on the coarser k-mesh, printed by the script:
step   energy/eV  volume/Å³  force/(eV/Å)  pressure/GPa  cycles
   1  -191.38487    299.991        0.1183          1.37       9
   2  -191.40233    306.024        0.1167         0.846      11
   3  -191.41404    308.743        0.0284         0.008      10
   4  -191.41501    308.875        0.0115        -0.013      11

VASP's OSZICAR for ZrSiSe4, on the final 4×4×4 k-mesh:
       N       E                     dE             d eps       ncg     rms          rms(c)
DAV:   1    -0.191468889957E+03   -0.19147E+03   -0.34953E+00  4752   0.855E+00    0.239E+00
DAV:   2    -0.191430815718E+03    0.38074E-01   -0.13093E-01  6232   0.212E+00    0.169E+00
DAV:   3    -0.191423700368E+03    0.71153E-02   -0.63136E-02  5208   0.105E+00    0.616E-01
DAV:   4    -0.191424731528E+03   -0.10312E-02   -0.75213E-03  5752   0.359E-01    0.158E-01
DAV:   5    -0.191424574444E+03    0.15708E-03   -0.65618E-04  5360   0.129E-01    0.600E-02
DAV:   6    -0.191424588098E+03   -0.13654E-04   -0.20957E-04  5528   0.565E-02    0.143E-02
DAV:   7    -0.191424586887E+03    0.12105E-05   -0.16046E-05  4600   0.220E-02
   1 F= -.19142459E+03 E0= -.19142459E+03  d E =-.553150E-42

Si2Se3O, as DFT relaxed it:
P1; a 6.746, b 6.911, c 10.870, α 72.8, β 74.5, γ 87.6
Si 0.285 0.705 0.471
Si 0.028 0.966 0.026
Si 0.193 0.636 0.228
Si 0.324 0.920 0.713
Si 0.305 0.390 0.774
Si 0.658 0.610 0.285
Se 0.297 0.015 0.498
Se 0.117 0.294 0.992
Se 0.719 0.949 0.177
Se 0.077 0.472 0.646
Se 0.991 0.892 0.842
Se 0.480 0.459 0.183
Se 0.521 0.646 0.761
Se 0.538 0.158 0.725
Se 0.923 0.404 0.311
O 0.194 0.748 0.341
O 0.512 0.611 0.432
O 0.184 0.809 0.092
Si has 4 Se/O at 1.62–2.29 Å.

The relaxation of Si2Se3O on the coarser k-mesh, printed by the script:
step   energy/eV  volume/Å³  force/(eV/Å)  pressure/GPa  cycles
   1  -216.32288    459.646        0.1677         0.893      10
   2  -216.32665      468.9         0.166         0.524      13
   3  -216.33868    466.024        0.0257         0.021      11
   4  -216.33904    465.974        0.0101         0.009      11

VASP's OSZICAR for Si2Se3O, on the final 4×4×3 k-mesh:
       N       E                     dE             d eps       ncg     rms          rms(c)
DAV:   1    -0.216416008608E+03   -0.21642E+03   -0.28488E+00  5108   0.122E+01    0.412E+00
DAV:   2    -0.216348626668E+03    0.67382E-01   -0.17362E-01  4856   0.224E+00    0.291E+00
DAV:   3    -0.216353585108E+03   -0.49584E-02   -0.17629E-01  5528   0.245E+00    0.437E-01
DAV:   4    -0.216344790097E+03    0.87950E-02   -0.41864E-02  4800   0.145E+00    0.355E-01
DAV:   5    -0.216345470921E+03   -0.68082E-03   -0.10189E-02  5720   0.522E-01    0.110E-01
DAV:   6    -0.216345222455E+03    0.24847E-03   -0.75633E-04  5824   0.303E-01    0.653E-02
DAV:   7    -0.216345305713E+03   -0.83257E-04   -0.97495E-04  5752   0.170E-01    0.550E-02
DAV:   8    -0.216345243233E+03    0.62479E-04   -0.18403E-04  6264   0.150E-01    0.201E-02
DAV:   9    -0.216345246799E+03   -0.35658E-05   -0.13666E-04  5760   0.552E-02    0.120E-02
DAV:  10    -0.216345245578E+03    0.12211E-05   -0.55789E-06  2728   0.308E-02
   1 F= -.21634525E+03 E0= -.21634525E+03  d E =-.133261E-12

ZrSiO4, as DFT relaxed it:
I41/amd (origin choice 1); a 6.608, b 6.608, c 5.984, α 90.0, β 90.0, γ 90.0
Zr 4a 0.000 0.000 0.000
Si 4b 0.000 0.000 0.500
O 16h 0.500 0.316 0.821
Zr has 8 O at 2.13–2.27 Å; Si has 4 O at 1.62 Å.

The relaxation of ZrSiO4 on the coarser k-mesh, printed by the script:
step   energy/eV  volume/Å³  force/(eV/Å)  pressure/GPa  cycles
   1  -153.95538    131.361        0.0326         -1.13       7
   2  -153.95834    130.643        0.0022         0.031      11

VASP's OSZICAR for ZrSiO4, on the final 5×5×5 k-mesh:
       N       E                     dE             d eps       ncg     rms          rms(c)
DAV:   1    -0.154012357206E+03   -0.15401E+03   -0.45180E+00  3392   0.182E+01    0.337E+00
DAV:   2    -0.153965918057E+03    0.46439E-01   -0.15755E-01  3808   0.301E+00    0.238E+00
DAV:   3    -0.153958660975E+03    0.72571E-02   -0.19555E-02  3152   0.633E-01    0.111E+00
DAV:   4    -0.153958603311E+03    0.57664E-04   -0.69057E-03  3424   0.470E-01    0.964E-02
DAV:   5    -0.153958325583E+03    0.27773E-03   -0.72839E-04  3168   0.124E-01    0.283E-02
DAV:   6    -0.153958320104E+03    0.54787E-05   -0.51254E-05  3504   0.373E-02    0.115E-02
DAV:   7    -0.153958319658E+03    0.44642E-06   -0.22316E-06  2272   0.105E-02
   1 F= -.15395832E+03 E0= -.15395832E+03  d E =-.184282E-12

ZrSeO, as DFT relaxed it:
P4/nmm (origin choice 1); a 3.666, b 3.666, c 6.651, α 90.0, β 90.0, γ 90.0
Zr 2c 0.500 0.000 0.184
Se 2c 0.500 0.000 0.631
O 2a 0.500 0.500 0.000
Zr has 9 Se/O at 2.21–2.97 Å.

The relaxation of ZrSeO on the coarser k-mesh, printed by the script:
step   energy/eV  volume/Å³  force/(eV/Å)  pressure/GPa  cycles
   1  -104.53647     90.468        0.1112        -1.645      10
   2  -104.54276     89.373        0.0111         0.157      11

VASP's OSZICAR for ZrSeO, on the final 6×6×4 k-mesh:
       N       E                     dE             d eps       ncg     rms          rms(c)
DAV:   1    -0.104608505505E+03   -0.10461E+03   -0.28619E+00  3760   0.957E+00    0.152E+00
DAV:   2    -0.104548244112E+03    0.60261E-01   -0.20375E-01  4176   0.187E+00    0.637E-01
DAV:   3    -0.104544334182E+03    0.39099E-02   -0.24033E-02  4128   0.837E-01    0.247E-01
DAV:   4    -0.104544395103E+03   -0.60921E-04   -0.32519E-03  4016   0.282E-01    0.858E-02
DAV:   5    -0.104544541907E+03   -0.14680E-03   -0.20549E-04  4192   0.981E-02    0.365E-02
DAV:   6    -0.104544539503E+03    0.24039E-05   -0.46575E-05  4064   0.431E-02    0.487E-03
DAV:   7    -0.104544539560E+03   -0.57055E-07   -0.23981E-06  3040   0.127E-02
   1 F= -.10454454E+03 E0= -.10454454E+03  d E =-.267326E-22

ZrO2, as DFT relaxed it:
P21/c; a 5.131, b 5.230, c 5.296, α 90.0, β 99.2, γ 90.0
Zr 4e 0.723 0.959 0.790
O 4e 0.073 0.159 0.838
O 4e 0.552 0.258 0.020
Zr has 7 O at 2.06–2.25 Å.

The relaxation of ZrO2 on the coarser k-mesh, printed by the script:
step   energy/eV  volume/Å³  force/(eV/Å)  pressure/GPa  cycles
   1  -189.19157    141.959        0.0598        -1.441       9
   2  -189.20297    140.459        0.0279        -0.221      12
   3   -189.2032    140.306        0.0095         0.104      10

VASP's OSZICAR for ZrO2, on the final 5×5×5 k-mesh:
       N       E                     dE             d eps       ncg     rms          rms(c)
DAV:   1    -0.189353290773E+03   -0.18935E+03   -0.51325E+00  6740   0.153E+01    0.227E+00
DAV:   2    -0.189216374250E+03    0.13692E+00   -0.39635E-01  7980   0.614E+00    0.101E+00
DAV:   3    -0.189205361576E+03    0.11013E-01   -0.75939E-02  7339   0.142E+00    0.500E-01
DAV:   4    -0.189204524908E+03    0.83667E-03   -0.17615E-02  7700   0.109E+00    0.157E-01
DAV:   5    -0.189204176986E+03    0.34792E-03   -0.49971E-03  7850   0.528E-01    0.965E-02
DAV:   6    -0.189203970329E+03    0.20666E-03   -0.62310E-04  7788   0.219E-01    0.257E-02
DAV:   7    -0.189203958106E+03    0.12223E-04   -0.42813E-05  7027   0.413E-02    0.139E-02
DAV:   8    -0.189203948543E+03    0.95631E-05   -0.22297E-05  6284   0.349E-02    0.292E-03
DAV:   9    -0.189203949671E+03   -0.11287E-05   -0.33802E-06  4428   0.183E-02
   1 F= -.18920395E+03 E0= -.18920395E+03  d E =-.494771E-33

Si, as DFT relaxed it:
Fd-3m (origin choice 1); a 5.431, b 5.431, c 5.431, α 90.0, β 90.0, γ 90.0
Si 8a 0.250 0.250 0.250
Si has 4 neighbours at 2.35 Å.

The relaxation of Si on the coarser k-mesh, printed by the script:
step  energy/eV  volume/Å³  force/(eV/Å)  pressure/GPa  cycles
   1  -17.39534      40.33             0        -0.631       6
   2  -17.39587     40.047             0         0.058       9

VASP's OSZICAR for Si, on the final 11×11×11 k-mesh:
       N       E                     dE             d eps       ncg     rms          rms(c)
DAV:   1    -0.174033457914E+02   -0.17403E+02   -0.31831E-01  3840   0.149E+00    0.244E+00
DAV:   2    -0.174041283058E+02   -0.78251E-03   -0.33758E-03  5040   0.170E-01    0.167E+00
DAV:   3    -0.174040156921E+02    0.11261E-03   -0.13377E-04  3920   0.362E-02    0.394E-01
DAV:   4    -0.174040644098E+02   -0.48718E-04   -0.42120E-06  4784   0.664E-03    0.223E-02
DAV:   5    -0.174040669859E+02   -0.25760E-05   -0.59584E-07  4464   0.213E-03    0.268E-03
DAV:   6    -0.174040669708E+02    0.15058E-07   -0.26369E-08  3376   0.498E-04
   1 F= -.17404067E+02 E0= -.17404067E+02  d E =-.169511E-09
